# Tests for magnetic moments: LiInAgAuI6

The nominal charges in LiInAgAuI6 are Li +1, In +3, Ag +1, Au +1 and I -1.

Our DFT code, spin-polarised r²SCAN, polymorph F2 (state F2-1), seeded moments: parallel (some lines and columns)
Crystal: 20 atoms, lattice volume = 743.739 Å³
Starting moments: Σ|m| = 20 μB on 20 of 20 sites
SCF iter   1: F=-143510.699672 eV  dr2=1.16e1  M=0.000 μB ∫|m|=1.034 μB
SCF iter   2: F=-143515.693658 eV  dr2=3.19e0  M=0.000 μB ∫|m|=0.792 μB
SCF iter   9: F=-143517.244338 eV  dr2=3.78e-5  M=0.000 μB ∫|m|=0.038 μB
SCF iter  16: F=-143517.244428 eV  dr2=2.23e-10  M=0.000 μB ∫|m|=0.000 μB
SCF converged after 16 iterations
Magnetization: 0.0000 μB (156.0000 up, 156.0000 down)
Absolute magnetization: 0.0000 μB (∫|ρ↑−ρ↓|, with the PAW one-centre terms)
E sigma→0 (E₀):  -143517.244428 eV

Our DFT code, spin-polarised r²SCAN, polymorph F2 (state F2-1), seeded moments: opposed 1 (some lines and columns)
Crystal: 20 atoms, lattice volume = 743.739 Å³
Starting moments: Σ|m| = 20 μB on 20 of 20 sites
SCF iter   1: F=-143510.409245 eV  dr2=1.18e1  M=0.000 μB ∫|m|=1.536 μB
SCF iter   2: F=-143515.638994 eV  dr2=3.16e0  M=0.000 μB ∫|m|=1.235 μB
SCF iter   9: F=-143517.243985 eV  dr2=2.55e-5  M=0.000 μB ∫|m|=0.087 μB
SCF iter  17: F=-143517.244428 eV  dr2=8.74e-11  M=0.000 μB ∫|m|=0.000 μB
SCF converged after 17 iterations
Magnetization: 0.0000 μB (156.0000 up, 156.0000 down)
Absolute magnetization: 0.0000 μB (∫|ρ↑−ρ↓|, with the PAW one-centre terms)
E sigma→0 (E₀):  -143517.244428 eV

Our DFT code, spin-polarised r²SCAN, polymorph F2 (state F2-1), seeded moments: opposed 2 (some lines and columns)
Crystal: 20 atoms, lattice volume = 743.739 Å³
Starting moments: Σ|m| = 20 μB on 20 of 20 sites
SCF iter   1: F=-143510.440053 eV  dr2=1.18e1  M=0.000 μB ∫|m|=1.414 μB
SCF iter   2: F=-143515.660642 eV  dr2=3.15e0  M=0.000 μB ∫|m|=1.121 μB
SCF iter   9: F=-143517.244044 eV  dr2=2.44e-5  M=0.000 μB ∫|m|=0.082 μB
SCF iter  17: F=-143517.244428 eV  dr2=7.64e-11  M=0.000 μB ∫|m|=0.000 μB
SCF converged after 17 iterations
Magnetization: 0.0000 μB (156.0000 up, 156.0000 down)
Absolute magnetization: 0.0000 μB (∫|ρ↑−ρ↓|, with the PAW one-centre terms)
E sigma→0 (E₀):  -143517.244428 eV

Our DFT code, spin-polarised r²SCAN, polymorph F3 (state F3-1), seeded moments: parallel (some lines and columns)
Crystal: 40 atoms, lattice volume = 1486.620 Å³
Starting moments: Σ|m| = 40 μB on 40 of 40 sites
SCF iter   1: F=-286995.392814 eV  dr2=5.01e1  M=2.001 μB ∫|m|=3.488 μB
SCF iter   2: F=-287030.904677 eV  dr2=7.01e0  M=0.000 μB ∫|m|=1.606 μB
SCF iter   9: F=-287034.462295 eV  dr2=3.59e-4  M=0.000 μB ∫|m|=0.071 μB
SCF iter  16: F=-287034.462491 eV  dr2=1.40e-9  M=0.000 μB ∫|m|=0.000 μB
SCF converged after 16 iterations
Magnetization: 0.0000 μB (312.0000 up, 312.0000 down)
Absolute magnetization: 0.0001 μB (∫|ρ↑−ρ↓|, with the PAW one-centre terms)
E sigma→0 (E₀):  -287034.462491 eV

Our DFT code, spin-polarised r²SCAN, polymorph F3 (state F3-1), seeded moments: opposed 1 (some lines and columns)
Crystal: 40 atoms, lattice volume = 1486.620 Å³
Starting moments: Σ|m| = 40 μB on 40 of 40 sites
SCF iter   1: F=-286992.453938 eV  dr2=5.28e1  M=0.227 μB ∫|m|=3.527 μB
SCF iter   2: F=-287028.543149 eV  dr2=1.04e1  M=0.000 μB ∫|m|=2.417 μB
SCF iter  10: F=-287034.462119 eV  dr2=2.74e-4  M=0.000 μB ∫|m|=0.106 μB
SCF iter  18: F=-287034.462491 eV  dr2=2.15e-10  M=0.000 μB ∫|m|=0.000 μB
SCF converged after 18 iterations
Magnetization: 0.0000 μB (312.0000 up, 312.0000 down)
Absolute magnetization: 0.0001 μB (∫|ρ↑−ρ↓|, with the PAW one-centre terms)
E sigma→0 (E₀):  -287034.462491 eV

Our DFT code, spin-polarised r²SCAN, polymorph F3 (state F3-1), seeded moments: opposed 2 (some lines and columns)
Crystal: 40 atoms, lattice volume = 1486.620 Å³
Starting moments: Σ|m| = 40 μB on 40 of 40 sites
SCF iter   1: F=-286991.479233 eV  dr2=5.37e1  M=-0.149 μB ∫|m|=3.175 μB
SCF iter   2: F=-287028.186975 eV  dr2=1.10e1  M=0.000 μB ∫|m|=2.196 μB
SCF iter  10: F=-287034.462178 eV  dr2=3.19e-4  M=0.000 μB ∫|m|=0.093 μB
SCF iter  18: F=-287034.462491 eV  dr2=2.41e-10  M=0.000 μB ∫|m|=0.000 μB
SCF converged after 18 iterations
Magnetization: 0.0000 μB (312.0000 up, 312.0000 down)
Absolute magnetization: 0.0001 μB (∫|ρ↑−ρ↓|, with the PAW one-centre terms)
E sigma→0 (E₀):  -287034.462491 eV

Our DFT code, spin-polarised r²SCAN, polymorph S101, seeded moments: parallel (some lines and columns)
Crystal: 20 atoms, lattice volume = 746.020 Å³
Starting moments: Σ|m| = 20 μB on 20 of 20 sites
SCF iter   1: F=-143510.876433 eV  dr2=1.13e1  M=0.000 μB ∫|m|=1.032 μB
SCF iter   2: F=-143515.718379 eV  dr2=3.11e0  M=0.000 μB ∫|m|=0.786 μB
SCF iter   9: F=-143517.211096 eV  dr2=3.87e-5  M=0.000 μB ∫|m|=0.038 μB
SCF iter  16: F=-143517.211185 eV  dr2=1.85e-10  M=0.000 μB ∫|m|=0.000 μB
SCF converged after 16 iterations
Magnetization: 0.0000 μB (156.0000 up, 156.0000 down)
Absolute magnetization: 0.0000 μB (∫|ρ↑−ρ↓|, with the PAW one-centre terms)
E sigma→0 (E₀):  -143517.211185 eV

Our DFT code, spin-polarised r²SCAN, polymorph S101, seeded moments: opposed 1 (some lines and columns)
Crystal: 20 atoms, lattice volume = 746.020 Å³
Starting moments: Σ|m| = 20 μB on 20 of 20 sites
SCF iter   1: F=-143510.576353 eV  dr2=1.15e1  M=0.000 μB ∫|m|=1.507 μB
SCF iter   2: F=-143515.661985 eV  dr2=3.08e0  M=0.000 μB ∫|m|=1.197 μB
SCF iter   9: F=-143517.210823 eV  dr2=2.53e-5  M=0.000 μB ∫|m|=0.077 μB
SCF iter  17: F=-143517.211185 eV  dr2=6.52e-11  M=0.000 μB ∫|m|=0.000 μB
SCF converged after 17 iterations
Magnetization: 0.0000 μB (156.0000 up, 156.0000 down)
Absolute magnetization: 0.0000 μB (∫|ρ↑−ρ↓|, with the PAW one-centre terms)
E sigma→0 (E₀):  -143517.211185 eV

Our DFT code, spin-polarised r²SCAN, polymorph S101, seeded moments: opposed 2 (some lines and columns)
Crystal: 20 atoms, lattice volume = 746.020 Å³
Starting moments: Σ|m| = 20 μB on 20 of 20 sites
SCF iter   1: F=-143510.594888 eV  dr2=1.15e1  M=0.000 μB ∫|m|=1.435 μB
SCF iter   2: F=-143515.655782 eV  dr2=3.09e0  M=0.000 μB ∫|m|=1.133 μB
SCF iter   9: F=-143517.210827 eV  dr2=2.22e-5  M=0.000 μB ∫|m|=0.078 μB
SCF iter  17: F=-143517.211185 eV  dr2=5.45e-11  M=0.000 μB ∫|m|=0.000 μB
SCF converged after 17 iterations
Magnetization: 0.0000 μB (156.0000 up, 156.0000 down)
Absolute magnetization: 0.0000 μB (∫|ρ↑−ρ↓|, with the PAW one-centre terms)
E sigma→0 (E₀):  -143517.211185 eV

Our DFT code, spin-polarised r²SCAN, polymorph S102, seeded moments: parallel (some lines and columns)
Crystal: 20 atoms, lattice volume = 748.736 Å³
Starting moments: Σ|m| = 20 μB on 20 of 20 sites
SCF iter   1: F=-143508.118826 eV  dr2=1.48e1  M=0.039 μB ∫|m|=1.042 μB
SCF iter   2: F=-143515.363952 eV  dr2=3.66e0  M=0.000 μB ∫|m|=0.786 μB
SCF iter   9: F=-143517.249560 eV  dr2=5.75e-5  M=0.000 μB ∫|m|=0.038 μB
SCF iter  16: F=-143517.249654 eV  dr2=2.92e-10  M=0.000 μB ∫|m|=0.000 μB
SCF converged after 16 iterations
Magnetization: 0.0000 μB (156.0000 up, 156.0000 down)
Absolute magnetization: 0.0000 μB (∫|ρ↑−ρ↓|, with the PAW one-centre terms)
E sigma→0 (E₀):  -143517.249654 eV

Our DFT code, spin-polarised r²SCAN, polymorph S102, seeded moments: opposed 1 (some lines and columns)
Crystal: 20 atoms, lattice volume = 748.736 Å³
Starting moments: Σ|m| = 20 μB on 20 of 20 sites
SCF iter   1: F=-143507.895364 eV  dr2=1.50e1  M=0.000 μB ∫|m|=1.584 μB
SCF iter   2: F=-143515.411388 eV  dr2=3.48e0  M=0.000 μB ∫|m|=1.247 μB
SCF iter   9: F=-143517.249252 eV  dr2=2.23e-5  M=0.000 μB ∫|m|=0.087 μB
SCF iter  17: F=-143517.249654 eV  dr2=5.89e-11  M=0.000 μB ∫|m|=0.000 μB
SCF converged after 17 iterations
Magnetization: 0.0000 μB (156.0000 up, 156.0000 down)
Absolute magnetization: 0.0000 μB (∫|ρ↑−ρ↓|, with the PAW one-centre terms)
E sigma→0 (E₀):  -143517.249654 eV

Our DFT code, spin-polarised r²SCAN, polymorph S102, seeded moments: opposed 2 (some lines and columns)
Crystal: 20 atoms, lattice volume = 748.736 Å³
Starting moments: Σ|m| = 20 μB on 20 of 20 sites
SCF iter   1: F=-143507.918079 eV  dr2=1.50e1  M=0.000 μB ∫|m|=1.397 μB
SCF iter   2: F=-143515.422855 eV  dr2=3.48e0  M=0.000 μB ∫|m|=1.098 μB
SCF iter   9: F=-143517.249317 eV  dr2=2.42e-5  M=0.000 μB ∫|m|=0.078 μB
SCF iter  17: F=-143517.249654 eV  dr2=3.90e-11  M=0.000 μB ∫|m|=0.000 μB
SCF converged after 17 iterations
Magnetization: 0.0000 μB (156.0000 up, 156.0000 down)
Absolute magnetization: 0.0000 μB (∫|ρ↑−ρ↓|, with the PAW one-centre terms)
E sigma→0 (E₀):  -143517.249654 eV

Our DFT code, spin-polarised r²SCAN, polymorph S79, seeded moments: parallel (some lines and columns)
Crystal: 40 atoms, lattice volume = 1492.271 Å³
Starting moments: Σ|m| = 40 μB on 40 of 40 sites
SCF iter   1: F=-286993.442106 eV  dr2=5.24e1  M=2.285 μB ∫|m|=3.613 μB
SCF iter   2: F=-287028.103992 eV  dr2=1.13e1  M=0.000 μB ∫|m|=1.619 μB
SCF iter   9: F=-287034.492316 eV  dr2=1.10e-3  M=0.000 μB ∫|m|=0.070 μB
SCF iter  17: F=-287034.492840 eV  dr2=1.64e-9  M=0.000 μB ∫|m|=0.000 μB
SCF converged after 17 iterations
Magnetization: 0.0000 μB (312.0000 up, 312.0000 down)
Absolute magnetization: 0.0000 μB (∫|ρ↑−ρ↓|, with the PAW one-centre terms)
E sigma→0 (E₀):  -287034.492840 eV

Our DFT code, spin-polarised r²SCAN, polymorph S79, seeded moments: opposed 1 (some lines and columns)
Crystal: 40 atoms, lattice volume = 1492.271 Å³
Starting moments: Σ|m| = 40 μB on 40 of 40 sites
SCF iter   1: F=-287014.890848 eV  dr2=3.06e1  M=0.013 μB ∫|m|=3.097 μB
SCF iter   2: F=-287030.672705 eV  dr2=7.21e0  M=0.000 μB ∫|m|=2.419 μB
SCF iter   9: F=-287034.492028 eV  dr2=1.28e-4  M=0.000 μB ∫|m|=0.165 μB
SCF iter  17: F=-287034.492840 eV  dr2=2.79e-10  M=0.000 μB ∫|m|=0.000 μB
SCF converged after 17 iterations
Magnetization: 0.0000 μB (312.0000 up, 312.0000 down)
Absolute magnetization: 0.0001 μB (∫|ρ↑−ρ↓|, with the PAW one-centre terms)
E sigma→0 (E₀):  -287034.492840 eV

Our DFT code, spin-polarised r²SCAN, polymorph S79, seeded moments: opposed 2 (some lines and columns)
Crystal: 40 atoms, lattice volume = 1492.271 Å³
Starting moments: Σ|m| = 40 μB on 40 of 40 sites
SCF iter   1: F=-286999.079803 eV  dr2=4.67e1  M=0.340 μB ∫|m|=3.914 μB
SCF iter   2: F=-287027.658423 eV  dr2=1.17e1  M=0.000 μB ∫|m|=2.345 μB
SCF iter   9: F=-287034.491657 eV  dr2=8.41e-4  M=0.000 μB ∫|m|=0.166 μB
SCF iter  17: F=-287034.492840 eV  dr2=1.38e-9  M=0.000 μB ∫|m|=0.000 μB
SCF converged after 17 iterations
Magnetization: 0.0000 μB (312.0000 up, 312.0000 down)
Absolute magnetization: 0.0002 μB (∫|ρ↑−ρ↓|, with the PAW one-centre terms)
E sigma→0 (E₀):  -287034.492840 eV

Our DFT code, spin-polarised r²SCAN, polymorph S96, seeded moments: parallel (some lines and columns)
Crystal: 40 atoms, lattice volume = 1494.918 Å³
Starting moments: Σ|m| = 40 μB on 40 of 40 sites
SCF iter   1: F=-287013.513010 eV  dr2=3.22e1  M=0.597 μB ∫|m|=2.314 μB
SCF iter   2: F=-287027.565570 eV  dr2=1.19e1  M=0.000 μB ∫|m|=1.599 μB
SCF iter   9: F=-287034.488490 eV  dr2=2.95e-4  M=0.000 μB ∫|m|=0.080 μB
SCF iter  16: F=-287034.488737 eV  dr2=1.56e-9  M=0.000 μB ∫|m|=0.000 μB
SCF converged after 16 iterations
Magnetization: 0.0000 μB (312.0000 up, 312.0000 down)
Absolute magnetization: 0.0001 μB (∫|ρ↑−ρ↓|, with the PAW one-centre terms)
E sigma→0 (E₀):  -287034.488737 eV

Our DFT code, spin-polarised r²SCAN, polymorph S96, seeded moments: opposed 1 (some lines and columns)
Crystal: 40 atoms, lattice volume = 1494.918 Å³
Starting moments: Σ|m| = 40 μB on 40 of 40 sites
SCF iter   1: F=-287015.712804 eV  dr2=2.99e1  M=-0.000 μB ∫|m|=3.103 μB
SCF iter   2: F=-287030.695307 eV  dr2=7.14e0  M=0.000 μB ∫|m|=2.435 μB
SCF iter   9: F=-287034.487928 eV  dr2=5.80e-5  M=0.000 μB ∫|m|=0.170 μB
SCF iter  17: F=-287034.488737 eV  dr2=1.24e-10  M=0.000 μB ∫|m|=0.000 μB
SCF converged after 17 iterations
Magnetization: 0.0000 μB (312.0000 up, 312.0000 down)
Absolute magnetization: 0.0001 μB (∫|ρ↑−ρ↓|, with the PAW one-centre terms)
E sigma→0 (E₀):  -287034.488737 eV

Our DFT code, spin-polarised r²SCAN, polymorph S96, seeded moments: opposed 2 (some lines and columns)
Crystal: 40 atoms, lattice volume = 1494.918 Å³
Starting moments: Σ|m| = 40 μB on 40 of 40 sites
SCF iter   1: F=-287015.626786 eV  dr2=3.00e1  M=-0.000 μB ∫|m|=2.956 μB
SCF iter   2: F=-287030.738399 eV  dr2=7.11e0  M=0.000 μB ∫|m|=2.292 μB
SCF iter   9: F=-287034.487969 eV  dr2=7.43e-5  M=0.000 μB ∫|m|=0.163 μB
SCF iter  17: F=-287034.488737 eV  dr2=1.57e-10  M=0.000 μB ∫|m|=0.000 μB
SCF converged after 17 iterations
Magnetization: 0.0000 μB (312.0000 up, 312.0000 down)
Absolute magnetization: 0.0001 μB (∫|ρ↑−ρ↓|, with the PAW one-centre terms)
E sigma→0 (E₀):  -287034.488737 eV

Our DFT code, spin-polarised r²SCAN, polymorph S97, seeded moments: parallel (some lines and columns)
Crystal: 60 atoms, lattice volume = 2233.319 Å³
Starting moments: Σ|m| = 60 μB on 60 of 60 sites
SCF iter   1: F=-430520.607994 eV  dr2=4.79e1  M=0.941 μB ∫|m|=3.426 μB
SCF iter   2: F=-430546.786555 eV  dr2=1.01e1  M=0.000 μB ∫|m|=2.356 μB
SCF iter   9: F=-430551.807428 eV  dr2=3.03e-4  M=0.000 μB ∫|m|=0.128 μB
SCF iter  16: F=-430551.807822 eV  dr2=8.22e-10  M=0.000 μB ∫|m|=0.000 μB
SCF converged after 16 iterations
Magnetization: 0.0000 μB (468.0000 up, 468.0000 down)
Absolute magnetization: 0.0001 μB (∫|ρ↑−ρ↓|, with the PAW one-centre terms)
E sigma→0 (E₀):  -430551.807822 eV

Our DFT code, spin-polarised r²SCAN, polymorph S97, seeded moments: opposed 1 (some lines and columns)
Crystal: 60 atoms, lattice volume = 2233.319 Å³
Starting moments: Σ|m| = 60 μB on 60 of 60 sites
SCF iter   1: F=-430523.873145 eV  dr2=4.46e1  M=0.000 μB ∫|m|=4.427 μB
SCF iter   2: F=-430546.172608 eV  dr2=1.07e1  M=0.000 μB ∫|m|=3.474 μB
SCF iter   9: F=-430551.806722 eV  dr2=1.05e-4  M=0.000 μB ∫|m|=0.234 μB
SCF iter  17: F=-430551.807822 eV  dr2=2.29e-10  M=0.000 μB ∫|m|=0.000 μB
SCF converged after 17 iterations
Magnetization: 0.0000 μB (468.0000 up, 468.0000 down)
Absolute magnetization: 0.0001 μB (∫|ρ↑−ρ↓|, with the PAW one-centre terms)
E sigma→0 (E₀):  -430551.807822 eV

Our DFT code, spin-polarised r²SCAN, polymorph S97, seeded moments: opposed 2 (some lines and columns)
Crystal: 60 atoms, lattice volume = 2233.319 Å³
Starting moments: Σ|m| = 60 μB on 60 of 60 sites
SCF iter   1: F=-430523.800835 eV  dr2=4.47e1  M=0.000 μB ∫|m|=4.399 μB
SCF iter   2: F=-430546.218298 eV  dr2=1.06e1  M=0.000 μB ∫|m|=3.430 μB
SCF iter   9: F=-430551.806671 eV  dr2=1.31e-4  M=0.000 μB ∫|m|=0.244 μB
SCF iter  17: F=-430551.807822 eV  dr2=2.97e-10  M=0.000 μB ∫|m|=0.000 μB
SCF converged after 17 iterations
Magnetization: 0.0000 μB (468.0000 up, 468.0000 down)
Absolute magnetization: 0.0001 μB (∫|ρ↑−ρ↓|, with the PAW one-centre terms)
E sigma→0 (E₀):  -430551.807822 eV
